# Excerpts of the DFT runs: Na4Li4In5Cu5P6

Calculated with VASP (r²SCAN+rVV10).

The nominal charges in Na4Li4In5Cu5P6 are Na +1, Li +1, In +1, Cu +1 and P -3.

VASP, the last line of OSZICAR for every state that had DFT:
polymorph S4, state S3, 48 atoms: 1 F= -.51145962E+03 E0= -.51144857E+03  d E =-.221003E-01
    E0 / atoms = -511.44857 / 48 = -10.65518 eV
polymorph S4, state S4, 48 atoms: 1 F= -.51143670E+03 E0= -.51141616E+03  d E =-.410653E-01
    E0 / atoms = -511.41616 / 48 = -10.65450 eV
polymorph F1, state F1-1, 48 atoms: 1 F= -.51141485E+03 E0= -.51140807E+03  d E =-.135683E-01
    E0 / atoms = -511.40807 / 48 = -10.65433 eV
polymorph S17, state S17, 48 atoms: 1 F= -.51131411E+03 E0= -.51129582E+03  d E =-.365865E-01
    E0 / atoms = -511.29582 / 48 = -10.65200 eV
polymorph S25, state S25, 48 atoms: 1 F= -.51127384E+03 E0= -.51125380E+03  d E =-.400876E-01
    E0 / atoms = -511.25380 / 48 = -10.65112 eV
polymorph S23, state S23, 48 atoms: 1 F= -.51123128E+03 E0= -.51121706E+03  d E =-.284438E-01
    E0 / atoms = -511.21706 / 48 = -10.65036 eV
polymorph S21, state S21, 48 atoms: 1 F= -.51119143E+03 E0= -.51118076E+03  d E =-.213249E-01
    E0 / atoms = -511.18076 / 48 = -10.64960 eV
polymorph F1-8, state F1-8, 48 atoms: 1 F= -.51119377E+03 E0= -.51117850E+03  d E =-.305400E-01
    E0 / atoms = -511.17850 / 48 = -10.64955 eV
polymorph S16, state S16, 48 atoms: 1 F= -.51117375E+03 E0= -.51116510E+03  d E =-.172946E-01
    E0 / atoms = -511.16510 / 48 = -10.64927 eV
polymorph S19, state S19, 48 atoms: 1 F= -.51116646E+03 E0= -.51114813E+03  d E =-.366512E-01
    E0 / atoms = -511.14813 / 48 = -10.64892 eV
polymorph F1, state F1-29, 48 atoms: 1 F= -.51100929E+03 E0= -.51100219E+03  d E =-.141919E-01
    E0 / atoms = -511.00219 / 48 = -10.64588 eV
polymorph S34, state S34, 48 atoms: 1 F= -.51100543E+03 E0= -.51098225E+03  d E =-.463539E-01
    E0 / atoms = -510.98225 / 48 = -10.64546 eV
polymorph F1, state F1-87, 48 atoms: 1 F= -.51075047E+03 E0= -.51074725E+03  d E =-.642977E-02
    E0 / atoms = -510.74725 / 48 = -10.64057 eV
polymorph F1, state F1-190, 48 atoms: 1 F= -.51032605E+03 E0= -.51031475E+03  d E =-.225881E-01
    E0 / atoms = -510.31475 / 48 = -10.63156 eV
polymorph S748, state S748, 24 atoms: 1 F= -.25498742E+03 E0= -.25498162E+03  d E =-.116001E-01
    E0 / atoms = -254.98162 / 24 = -10.62423 eV
polymorph S1179, state S1179, 48 atoms: 1 F= -.50978047E+03 E0= -.50976804E+03  d E =-.248627E-01
    E0 / atoms = -509.76804 / 48 = -10.62017 eV
polymorph F1, state F1-SQS, 48 atoms: 1 F= -.50612590E+03 E0= -.50610499E+03  d E =-.418246E-01
    E0 / atoms = -506.10499 / 48 = -10.54385 eV
The same for the competing phases that are in no reaction up to 1200 K:
CuLi2P, 8 atoms: 1 F= -.60083479E+02 E0= -.60082309E+02  d E =-.234008E-02
    E0 / atoms = -60.08231 / 8 = -7.51029 eV
Cu3Na3P2, 8 atoms: 1 F= -.62352538E+02 E0= -.62352538E+02  d E =-.357763E-17
    E0 / atoms = -62.35254 / 8 = -7.79407 eV
P2 (a lone molecule), 2 atoms: 1 F= -.15544250E+02 E0= -.15544250E+02  d E =-.756147E-11
    E0 / atoms = -15.54425 / 2 = -7.77212 eV

VASP's OSZICAR for state S3:
       N       E                     dE             d eps       ncg     rms          rms(c)
DAV:   1    -0.512409636633E+03   -0.51241E+03   -0.12905E+01 31604   0.318E+01    0.148E+01
DAV:   2    -0.511921946494E+03    0.48769E+00   -0.12124E+01 30436   0.397E+01    0.974E+00
DAV:   3    -0.511409744660E+03    0.51220E+00   -0.26863E+00 31772   0.206E+01    0.349E+00
DAV:   4    -0.511432841778E+03   -0.23097E-01   -0.63019E-01 32820   0.788E+00    0.323E+00
DAV:   5    -0.511459081705E+03   -0.26240E-01   -0.25647E-01 34644   0.344E+00    0.232E+00
DAV:   6    -0.511463055272E+03   -0.39736E-02   -0.11568E-01 31148   0.387E+00    0.119E+00
DAV:   7    -0.511460683896E+03    0.23714E-02   -0.47631E-02 31684   0.272E+00    0.695E-01
DAV:   8    -0.511459514382E+03    0.11695E-02   -0.14803E-02 29516   0.135E+00    0.430E-01
DAV:   9    -0.511460033534E+03   -0.51915E-03   -0.67633E-03 31780   0.414E-01    0.412E-01
DAV:  10    -0.511460130898E+03   -0.97364E-04   -0.11404E-03 27100   0.243E-01    0.421E-01
DAV:  11    -0.511460185717E+03   -0.54819E-04   -0.17151E-04 24660   0.102E-01    0.447E-01
DAV:  12    -0.511459967707E+03    0.21801E-03   -0.24141E-04 21876   0.229E-01    0.303E-01
DAV:  13    -0.511459427453E+03    0.54025E-03   -0.88877E-04 27932   0.389E-01    0.482E-01
DAV:  14    -0.511459446942E+03   -0.19489E-04   -0.29915E-04 26748   0.172E-01    0.390E-01
DAV:  15    -0.511459480956E+03   -0.34014E-04   -0.22628E-05 13932   0.103E-01    0.305E-01
DAV:  16    -0.511459517711E+03   -0.36755E-04   -0.17418E-04 22164   0.126E-01    0.197E-01
DAV:  17    -0.511459549206E+03   -0.31495E-04   -0.22248E-05 13268   0.812E-02    0.192E-01
DAV:  18    -0.511459584732E+03   -0.35526E-04   -0.13265E-05 12804   0.736E-02    0.153E-01
DAV:  19    -0.511459625604E+03   -0.40872E-04   -0.43040E-05 15756   0.538E-02    0.111E-01
DAV:  20    -0.511459619228E+03    0.63760E-05   -0.10659E-05 12156   0.538E-02
   1 F= -.51145962E+03 E0= -.51144857E+03  d E =-.221003E-01

VASP's OUTCAR for state S3, positions and forces, with the atoms in the order Li Li Li Li Li Li Li Li Na Na Na Na Na Na Na Na P P P P P P P P P P P P Cu Cu Cu Cu Cu Cu Cu Cu Cu Cu In In In In In In In In In In:
 POSITION                                       TOTAL-FORCE (eV/Angst)
 -----------------------------------------------------------------------------------
      1.97065      2.94049      9.55278         0.006853      0.008942      0.009022
      3.96646      2.08847      2.12246         0.001967      0.019177      0.003169
      3.94622      6.82819     13.73658         0.005569      0.024535     -0.014186
      3.98228      5.29828      7.28616        -0.002042      0.006353     -0.005775
      1.95117      9.77920      0.70422        -0.007070      0.019619     -0.011733
     -0.05114     12.41620      3.22644        -0.000081      0.007086     -0.005637
     -0.08293     12.24393      7.66692        -0.007707      0.001767      0.020487
     -0.04358      9.98805     14.07526         0.000303      0.013671     -0.020015
      3.99224      2.45021      5.05131         0.002317      0.002416     -0.003141
      1.96489      0.27177      3.51692        -0.002429      0.012950      0.015731
      2.01770      0.66116      7.24065        -0.001417     -0.000172      0.005648
      3.96917      5.29652      1.92291         0.003257     -0.014654     -0.001932
     -0.08248      9.52367      5.14679        -0.000709     -0.001093      0.010875
      1.94920      7.85198      3.08126        -0.000461     -0.006060      0.006780
      1.94896      7.51159      6.91957        -0.002637      0.000022     -0.007614
     -0.09821     12.25861     11.90407        -0.005260     -0.018277     -0.000054
      3.70299     14.11938      1.43704         0.006345      0.071003     -0.098526
      1.94890      3.12842      3.01002         0.000478     -0.016945      0.014441
     -0.06613      6.56929      4.90631         0.001370      0.001763     -0.006713
      1.97062      3.58663      7.09354         0.003950     -0.007586      0.001435
      3.99934      1.26425      9.57436        -0.005157      0.016941      0.034109
      1.91920      5.27675     14.44508         0.005655     -0.012544     -0.009854
     -0.07066      8.25885      0.82592        -0.000098      0.012919      0.024851
      1.94643     10.82571      3.10673         0.003887      0.004786     -0.007515
     -0.10146     13.75744      5.55724        -0.000101      0.001554     -0.026835
      1.93761     10.32438      7.20482        -0.003979     -0.004297     -0.000069
     -0.07147      7.48208      8.95909        -0.003580     -0.008989      0.013930
      2.05635     11.67512     14.00294        -0.001228      0.013832      0.002009
      3.93727      4.08649     14.10690         0.001980     -0.012302      0.021132
      1.95041      7.35504      0.26942        -0.000532     -0.024285     -0.023195
      3.99678      2.82431      7.88534         0.000507      0.007836      0.010465
      3.90047      1.21671     14.54793        -0.004680     -0.002597      0.038021
      0.13703     12.65617     14.78973        -0.006487      0.000521     -0.006765
      2.27408     12.21737      1.27082        -0.008956     -0.011655      0.017695
      1.82601      0.22198      0.59892         0.005751     -0.042339      0.042075
     -0.07850     10.05185      2.26925        -0.002788     -0.005991     -0.005085
     -0.08423      9.68789      8.23456         0.003263     -0.015932     -0.023113
      1.96168     10.17393     12.30485        -0.001547     -0.045568     -0.027735
      1.91953      2.88199      0.33738        -0.000620      0.015966      0.017611
      1.95892      4.97620      4.82913         0.000751     -0.007947     -0.005650
      1.97117     -0.00031     13.07878         0.003783     -0.030466      0.012879
      1.93258      4.44605     11.99821         0.005818     -0.040177     -0.003211
      3.96077      2.25498     12.05477         0.000618      0.097340     -0.083194
      1.83639     14.08518     10.20684        -0.003605      0.004741     -0.034741
      1.93766     12.15658      5.38951        -0.000912     -0.001550      0.021180
     -0.06501      9.09267     11.11488         0.009548     -0.016851      0.027968
      1.92932     11.15685      9.70308         0.007268     -0.021558      0.046600
      1.95505      6.73582     10.40151        -0.007155      0.004094      0.014179
 -----------------------------------------------------------------------------------
    total drift:                               -0.021223      0.036560     -0.033286
